# A shear to the peak of the stress for S2: Ba3Ta4Ga13

Its self-consistent runs, the preliminary ones and those for corrections included. Energies and band edges depend on the cutoff and k-points, and different programs and functionals share no zero
| Program | Functional | Cutoff (eV) | Cell | Å³/atom | k-points | Energy (eV) | Pressure (GPa) | Largest force (eV/Å) |
| --- | --- | --- | --- | --- | --- | --- | --- | --- |
| Our DFT code | r2scan+rvv10 | 500 | Ba6Ta8Ga26 | 20.850 | 18 | −213835.55837 | −0.001 | 0.0094 |
| Our DFT code | r2scan+rvv10 | 500 | Ba6Ta8Ga26 | 20.850 | 33 | −213835.54845 | −0.013 | 0.0352 |
| Our DFT code | r2scan+rvv10 | 500 | Ba6Ta8Ga26 | 20.850 | 28 | −213835.53192 | −0.003 | 0.0011 |
| Our DFT code | r2scan+rvv10 | 500 | Ba6Ta8Ga26 | 21.059 | 28 | −213835.50329 | −0.630 | 0.0017 |
| Our DFT code | r2scan+rvv10 | 500 | Ba6Ta8Ga26 | 21.059 | 28 | −213835.49963 | −0.760 | 0.0012 |
| Our DFT code | r2scan+rvv10 | 500 | Ba6Ta8Ga26 | 21.059 | 28 | −213835.49803 | −0.656 | 0.0011 |
| Our DFT code | r2scan+rvv10 | 500 | Ba6Ta8Ga26 | 20.846 | 28 | −213835.53230 | 0.001 | 0.0008 |
| Our DFT code | r2scan+rvv10 | 500 | Ba6Ta8Ga26 | 20.835 | 28 | −213835.38551 | 0.193 | 0.0010 |
| Our DFT code | r2scan+rvv10 | 500 | Ba6Ta8Ga26 | 20.906 | 28 | −213835.39219 | 0.005 | 0.0013 |
| Our DFT code | r2scan+rvv10 | 500 | Ba6Ta8Ga26 | 20.910 | 28 | −213835.39240 | 0.000 | 0.0012 |
| Our DFT code | r2scan+rvv10 | 500 | Ba6Ta8Ga26 | 20.910 | 28 | −213835.39237 | −0.000 | 0.0008 |
| Our DFT code | r2scan+rvv10 | 500 | Ba6Ta8Ga26 | 20.843 | 28 | −213835.49700 | 0.047 | 0.0011 |
| Our DFT code | r2scan+rvv10 | 500 | Ba6Ta8Ga26 | 20.861 | 28 | −213835.49734 | −0.003 | 0.0006 |
| Our DFT code | r2scan+rvv10 | 500 | Ba6Ta8Ga26 | 20.875 | 28 | −213835.44278 | 0.015 | 0.0006 |
| Our DFT code | r2scan+rvv10 | 500 | Ba6Ta8Ga26 | 20.880 | 28 | −213835.44281 | −0.000 | 0.0006 |
| Our DFT code | r2scan+rvv10 | 500 | Ba6Ta8Ga26 | 20.899 | 28 | −213835.38690 | 0.015 | 0.0016 |
| Our DFT code | r2scan+rvv10 | 500 | Ba6Ta8Ga26 | 20.903 | 28 | −213835.39201 | 0.011 | 0.0015 |
| Our DFT code | r2scan+rvv10 | 500 | Ba6Ta8Ga26 | 20.909 | 28 | −213835.39238 | 0.003 | 0.0019 |
| Our DFT code | r2scan+rvv10 | 500 | Ba6Ta8Ga26 | 20.910 | 28 | −213835.39237 | 0.001 | 0.0009 |
